# Thermal conductivity of the lattice: Sm4Au3Br11, polymorph S1

The nominal charges in Sm4Au3Br11 are Sm +2, Au +1 and Br -1.

Thermal conductivity of the lattice of polymorph S1, from three-phonon and isotope scattering in the learned potential (phono3py, relaxation times, with the terms between branches)
| T (K) | Mean over directions (W/(m K)) | Share from coherence between branches |
| --- | --- | --- |
| 100 | 0.742 | 20% |
| 200 | 0.497 | 42% |
| 300 | 0.418 | 54% |
| 600 | 0.333 | 71% |
| 900 | 0.301 | 79% |

At 300 K, in W/(m K)
| Mean | Error bar | Along a | Along b | Along c | Mean with 30 nm grains |
| --- | --- | --- | --- | --- | --- |
| 0.42 | ±0.14 | 0.252 | 0.627 | 0.429 | 0.374 |

Sources of the error bar of S1, added in quadrature
| Source | Arithmetic | Change (W/(m K)) |
| --- | --- | --- |
| Mesh, carried on to an endless one | (0.418 − 0.370)/(∛(147/60) − 1) | 0.138 |
| Range of the constants | 0.373 − 0.370 | 0.003 |

Diffusivity κ/C and effusivity √(κC) of S1, from the mean conductivity and the harmonic heat capacity
| T (K) | κ (W/(m K)) | C (MJ/(m³ K)) | Diffusivity (mm²/s) | Effusivity (W √s/(m² K)) |
| --- | --- | --- | --- | --- |
| 100 | 0.742 | 1.17 | 0.635 | 930 |
| 300 | 0.418 | 1.40 | 0.298 | 770 |
| 600 | 0.333 | 1.43 | 0.234 | 690 |

The modes of S1 at 300 K, with medians weighted by the heat carried as particles
| Median frequency (THz) | Speed (km/s) | Lifetime (ps) | Mean free path (nm) |
| --- | --- | --- | --- |
| 0.8 | 0.92 | 5.3 | 5.2 |

Anharmonicity of S1
| T (K) | Width ÷ frequency, capped at 100%, mean by heat capacity | Heat capacity in overdamped modes | Anharmonic share of the rms force |
| --- | --- | --- | --- |
| 100 | 1.3% | 0.0% | 18% |
| 300 | 3.8% | 0.0% | 30% |
| 600 | 7.7% | 0.0% | 41% |

Limits and warnings
The bar is the mean's alone, and covers the mesh and the range of the third-order constants, but those constants weren't tested against DFT for S1. It doesn't cover the harmonic supercell's size, four-phonon scattering, the shift of frequencies with temperature or defects, which may matter more.
In S1 a coarser mesh changes the value at 300 K by −11%, so it isn't converged to better than that.
This is the lattice's part alone. If it is a metal, as in the DFT that relaxed it, the electrons carry heat too and scatter the phonons, and both are left out.
The potential has no spins, so magnetic order, its heat capacity and its coupling to the lattice are left out.
In S1 41% of the rms force at 600 K isn't harmonic, so its values at that temperature and above are rough.
No separate long-range electric term is added to the phonons, so the splitting of longitudinal from transverse optical modes is missing at Γ and rough near it.
The values are for a perfect crystal, and assume that the phase survives at each temperature.

Wall time and hardware
The test of anharmonicity, the third-order constants and phono3py's three runs, in the learned potential, for S1 (36 atoms in the cell): 1,124 s on one H100 and 20 CPU cores, both shared with up to five other calculations.




Further known sources of error: the mesh of k-points or wave vectors.